# A search for the easiest hydrolysis for S69: Be2VBr8

Its self-consistent runs, the preliminary ones and those for corrections included. Energies and band edges depend on the cutoff and k-points, and different programs and functionals share no zero
| Program | Functional | Cutoff (eV) | Cell | Å³/atom | k-points | Energy (eV) | Pressure (GPa) | Largest force (eV/Å) |
| --- | --- | --- | --- | --- | --- | --- | --- | --- |
| VASP | r2scan+rvv10 (spin) | 500 | Be2Br4 | 28.500 | 11 | −67.76746 |  | 0.0658 |
| VASP | r2scan+rvv10 | 600 | Be2Br4 | 26.728 | 6 | −67.77879 | −0.026 | 0.0016 |
| VASP | r2scan+rvv10 | 600 | Be2Br4 | 26.728 | 30 | −67.79640 | −0.082 | 0.0155 |
| VASP | r2scan+rvv10 (spin) | 500 | V2Br6 | 29.752 | 5 | −119.15554 |  | 0.1974 |
| VASP | r2scan+rvv10 (spin) | 600 | V2Br6 | 27.795 | 5 | −119.16826 | −0.021 | 0.0040 |
| VASP | r2scan+rvv10 (spin) | 600 | V2Br6 | 27.795 | 24 | −119.03781 | −0.106 | 0.2297 |
| VASP | r2scan+rvv10 | 500 | V2Br6 | 27.795 | 14 | −116.55772 |  | 0.1797 |
| VASP | r2scan+rvv10 (spin) | 500 | V2Br6 | 27.795 | 14 | −119.00488 |  | 0.2319 |
| VASP | r2scan+rvv10 (spin) | 500 | V2Br6 | 27.795 | 14 | −118.85414 |  | 0.1923 |
| VASP | r2scan+rvv10 (spin) | 500 | V4Br12 | 27.795 | 8 | −237.96611 |  | 0.2260 |
| VASP | r2scan+rvv10 (spin) | 500 | V4Br12 | 27.795 | 8 | −237.71246 |  | 0.1921 |
| VASP | r2scan+rvv10 (spin) | 500 | V4Br12 | 27.795 | 20 | −238.54354 |  | 0.3694 |
| VASP | r2scan+rvv10 (spin) | 500 | V4Br12 | 27.795 | 20 | −238.08506 |  | 0.2170 |
| VASP | r2scan+rvv10 (spin) | 600 | V4Br12 | 27.405 | 10 | −238.75613 | −0.022 | 0.0035 |
| VASP | r2scan+rvv10 (spin) | 600 | V4Br12 | 27.405 | 26 | −238.75949 | 0.015 | 0.0049 |
| VASP | r2scan+rvv10 (spin) | 500 | V1Br4 | 30.481 | 14 | −72.63949 |  | 0.0452 |
| VASP | r2scan+rvv10 (spin) | 600 | V1Br4 | 27.547 | 14 | −72.73721 | 0.029 | 0.0104 |
| VASP | r2scan+rvv10 (spin) | 600 | V1Br4 | 27.614 | 14 | −72.73727 | −0.002 | 0.0013 |
| VASP | r2scan+rvv10 (spin) | 600 | V1Br4 | 27.614 | 64 | −72.73831 | 0.024 | 0.0016 |
| VASP | r2scan+rvv10 | 500 | V1Br4 | 27.614 | 21 | −72.11377 |  | 0.0756 |
| VASP | r2scan+rvv10 (spin) | 500 | V1Br4 | 27.614 | 21 | −72.72122 |  | 0.0040 |
| VASP | r2scan+rvv10 (spin) | 500 | V2Br8 | 27.614 | 14 | −145.42291 |  | 0.0527 |
| VASP | r2scan+rvv10 (spin) | 500 | V1Br4 | 27.614 | 25 | −72.72122 |  | 0.0051 |
| VASP | r2scan+rvv10 (spin) | 500 | V2Br8 | 27.614 | 12 | −145.43766 |  | 0.0090 |
| VASP | r2scan+rvv10 (spin) | 500 | V2Br8 | 27.614 | 14 | −145.42042 |  | 0.0480 |
| VASP | r2scan+rvv10 (spin) | 500 | V1Br4 | 27.614 | 26 | −72.72115 |  | 0.0061 |
| VASP | r2scan+rvv10 (spin) | 500 | V2Br8 | 27.614 | 15 | −145.44093 |  | 0.0054 |
| VASP | r2scan+rvv10 (spin) | 600 | V1Br4 | 27.614 | 46 | −72.73826 | 0.022 | 0.0016 |
| VASP | r2scan+rvv10 (spin) | 500 | V1Br4 | 30.481 | 30 | −72.64043 |  | 0.0454 |
| VASP | r2scan+rvv10 (spin) | 500 | V2Br8 | 30.481 | 18 | −145.29138 |  | 0.0532 |
| VASP | r2scan+rvv10 (spin) | 500 | V1Br4 | 30.481 | 35 | −72.64045 |  | 0.0459 |
| VASP | r2scan+rvv10 | 600 | O1H2 | 650.000 | 1 | −15.06425 | −0.002 | 0.0013 |
| VASP | r2scan+rvv10 | 600 | O1H2 | 650.000 | 1 | −15.06426 | −0.002 | 0.0012 |
| VASP | r2scan+rvv10 | 600 | H1Br1 | 975.000 | 1 | −16.70240 | −0.000 | 0.0005 |
| VASP | r2scan+rvv10 (spin) | 500 | Be2O2 | 6.847 | 24 | −32.26271 |  | 0.0221 |
| VASP | r2scan+rvv10 | 600 | Be2O2 | 6.851 | 21 | −32.26701 | −0.002 | 0.0005 |
| VASP | r2scan+rvv10 | 600 | Be2O2 | 6.851 | 64 | −32.26726 | −0.002 | 0.0002 |
